# The filling of voids for F1-1: Na4SrTe2F2

Its self-consistent runs, the preliminary ones and those for corrections included. Energies and band edges depend on the cutoff and k-points, and different programs and functionals share no zero
| Program | Functional | Cutoff (eV) | Cell | Å³/atom | k-points | Energy (eV) | Pressure (GPa) | Largest force (eV/Å) |
| --- | --- | --- | --- | --- | --- | --- | --- | --- |
| VASP | r2scan+rvv10 (spin) | 500 | Na8Sr2Te4F4 | 21.994 | 9 | −216.28242 |  | 0.0187 |
| VASP | r2scan+rvv10 | 600 | Na8Sr2Te4F4 | 21.962 | 6 | −216.26095 | 0.000 | 0.0009 |
| VASP | r2scan+rvv10 (spin) | 500 | Na8Sr2Te4F4H4 | 19.283 | 6 | −226.07913 |  | 0.2332 |
| VASP | r2scan+rvv10 | 600 | Na8Sr2Te4F4H4 | 19.119 | 6 | −226.13252 | −0.002 | 0.0200 |
| VASP | r2scan+rvv10 (spin) | 500 | Na8Sr2Te4F4H4 | 19.378 | 10 | −225.74186 |  | 0.3417 |
| VASP | r2scan+rvv10 | 600 | Na8Sr2Te4F4H4 | 19.234 | 5 | −225.79156 | 0.028 | 0.0254 |
| VASP | r2scan+rvv10 (spin) | 500 | Na8Sr2Te4F4H4 | 19.119 | 6 | −226.12809 |  | 0.0184 |
| VASP | r2scan+rvv10 | 600 | Na8Sr2Te4F4H4 | 19.133 | 6 | −226.13322 | −0.011 | 0.0157 |
| VASP | r2scan+rvv10 | 600 | Na8Sr2Te4F4H4 | 19.133 | 20 | −226.13828 | 0.009 | 0.0155 |
| VASP | r2scan+rvv10 (spin) | 500 | H2 | 11.780 | 30 | −6.81535 |  | 0.0908 |
| VASP | r2scan+rvv10 | 600 | H2 | 12.342 | 18 | −6.82594 | −0.005 | 0.0026 |
| VASP | r2scan+rvv10 | 600 | H2 | 92.853 | 18 | −6.81724 | 0.263 | 0.1970 |
| VASP | r2scan+rvv10 | 600 | H2 | 10.101 | 6 | −6.82785 | 0.044 | 0.0342 |
| VASP | r2scan+rvv10 | 600 | H2 | 13.250 | 22 | −6.82557 | −0.003 | 0.0006 |
| VASP | r2scan+rvv10 | 600 | H2 | 12.751 | 18 | −6.82581 | 0.001 | 0.0002 |
| VASP | r2scan+rvv10 | 600 | H2 | 12.751 | 75 | −6.82582 | −0.203 | 0.0001 |
| VASP | r2scan+rvv10 (spin) | 500 | Sr1F2 | 16.284 | 10 | −38.01568 |  | 0.0000 |
| VASP | r2scan+rvv10 | 600 | Sr1F2 | 15.960 | 8 | −38.01176 | 0.040 | 0.0000 |
| VASP | r2scan+rvv10 | 600 | Sr1F2 | 15.960 | 22 | −38.01267 | 0.046 | 0.0000 |
| VASP | r2scan+rvv10 (spin) | 500 | Sr1Te1 | 37.792 | 8 | −48.85987 |  | 0.0000 |
| VASP | r2scan+rvv10 | 600 | Sr1Te1 | 37.225 | 8 | −48.86227 | −0.003 | 0.0000 |
| VASP | r2scan+rvv10 | 600 | Sr1Te1 | 37.225 | 20 | −48.87360 | −0.071 | 0.0000 |
| VASP | r2scan+rvv10 (spin) | 500 | Na3Te1F1 | 20.095 | 8 | −47.29690 |  | 0.0000 |
| VASP | r2scan+rvv10 | 600 | Na3Te1F1 | 19.891 | 6 | −47.28407 | −0.008 | 0.0000 |
| VASP | r2scan+rvv10 | 600 | Na3Te1F1 | 19.891 | 19 | −47.29899 | 0.017 | 0.0000 |
| VASP | r2scan+rvv10 | 600 | Na8Sr2Te4F4H4 | 19.133 | 9 | −226.13420 | 0.021 | 0.0150 |
